# A search under pressure: Zr2Ti2Mn3Fe2Sn3F44

DFT here is VASP in r²SCAN+rVV10.

SnF4 at 2 GPa, as DFT relaxed it:
I4/mmm; a 4.043, b 4.043, c 7.457, α 90.0, β 90.0, γ 90.0
Sn 2a 0.000 0.000 0.000
F 4e 0.000 0.000 0.747
F 4c 0.500 0.000 0.000
Sn has 6 F at 1.89–2.02 Å.

VASP's OSZICAR for SnF4 at 2 GPa, and the stress from its OUTCAR, to which the script adds a correction for the finite basis (the Pulay stress):
       N       E                     dE             d eps       ncg     rms          rms(c)
DAV:   1    -0.488284807646E+02   -0.48828E+02   -0.11117E+00  9832   0.330E+01    0.160E+00
DAV:   2    -0.488266004312E+02    0.18803E-02   -0.68069E-02 10384   0.426E+00    0.114E+00
DAV:   3    -0.488262079946E+02    0.39244E-03   -0.72314E-03 10512   0.197E+00    0.460E-01
DAV:   4    -0.488264157558E+02   -0.20776E-03   -0.13480E-03 11816   0.796E-01    0.105E-01
DAV:   5    -0.488264260945E+02   -0.10339E-04   -0.11875E-04 11632   0.255E-01    0.281E-02
DAV:   6    -0.488264208883E+02    0.52063E-05   -0.22746E-05 12004   0.118E-01    0.133E-02
DAV:   7    -0.488264220586E+02   -0.11704E-05   -0.30965E-06  6768   0.418E-02
   1 F= -.48826422E+02 E0= -.48826422E+02  d E =-.145558E-39
  in kB      16.75140    16.75140    17.14055    -0.00000     0.00000     0.00000
  external pressure =       16.88 kB  Pullay stress =        0.00 kB

FeF3 at 2 GPa, as DFT relaxed it:
R-3c; a 4.838, b 4.838, c 13.485, α 90.0, β 90.0, γ 120.0
Fe 6b 0.333 0.667 0.167
F 18e 0.648 0.000 0.250
Fe has 6 F at 1.93 Å.

VASP's OSZICAR for FeF3 at 2 GPa, and the stress from its OUTCAR, to which the script adds a correction for the finite basis (the Pulay stress):
       N       E                     dE             d eps       ncg     rms          rms(c)
DAV:   1     0.169812417567E+04    0.16981E+04   -0.39708E+04 17678   0.368E+03
DAV:   2     0.261208660802E+03   -0.14369E+04   -0.13448E+04 16866   0.132E+03
DAV:   3    -0.687503845824E+02   -0.32996E+03   -0.30751E+03 21298   0.756E+02
DAV:   4    -0.108130540578E+03   -0.39380E+02   -0.38561E+02 21940   0.256E+02
DAV:   5    -0.111426965696E+03   -0.32964E+01   -0.32692E+01 21856   0.652E+01
DAV:   6    -0.111747209565E+03   -0.32024E+00   -0.31871E+00 21560   0.220E+01    0.268E+01
DAV:   7    -0.726203787066E+02    0.39127E+02   -0.35967E+01 19304   0.177E+02    0.162E+01
DAV:   8    -0.681641506250E+02    0.44562E+01   -0.21446E+01 22000   0.152E+02    0.983E+00
DAV:   9    -0.683025032495E+02   -0.13835E+00   -0.17710E+00 21944   0.182E+01    0.110E+01
DAV:  10    -0.682507224977E+02    0.51781E-01   -0.71450E-02 21192   0.435E+00    0.104E+01
DAV:  11    -0.680859971400E+02    0.16473E+00   -0.13891E+00 16584   0.428E+01    0.165E+00
DAV:  12    -0.680887643789E+02   -0.27672E-02   -0.13504E-01 21736   0.162E+01    0.100E+00
DAV:  13    -0.680921746041E+02   -0.34102E-02   -0.10950E-02 21776   0.144E+00    0.958E-01
DAV:  14    -0.680950259494E+02   -0.28513E-02   -0.31316E-03 19472   0.258E+00    0.290E-01
DAV:  15    -0.680962792733E+02   -0.12533E-02   -0.17069E-03 18712   0.126E+00    0.102E-01
DAV:  16    -0.680962209800E+02    0.58293E-04   -0.47220E-04 20080   0.175E+00    0.437E-02
DAV:  17    -0.680962045116E+02    0.16468E-04   -0.93627E-05 19216   0.445E-01    0.338E-02
DAV:  18    -0.680962104746E+02   -0.59630E-05   -0.15644E-05 12152   0.113E-01    0.191E-02
DAV:  19    -0.680962151639E+02   -0.46893E-05   -0.20877E-06  9040   0.641E-02    0.533E-03
DAV:  20    -0.680962141280E+02    0.10359E-05   -0.95089E-07  8800   0.778E-02
   1 F= -.68096214E+02 E0= -.68096214E+02  d E =-.147192E-49  mag=    10.0001
  in kB      -0.81316    -0.81316    -0.72535    -0.00000     0.00000     0.00000
  external pressure =       -0.78 kB  Pullay stress =        0.00 kB

MnF3 at 2 GPa, as DFT relaxed it:
C2/c; a 8.463, b 4.778, c 5.434, α 90.0, β 123.8, γ 90.0
Mn 4d 0.250 0.250 0.500
F 4e 0.000 0.599 0.750
F 8f 0.679 0.557 0.760
Mn has 6 F at 1.83–2.04 Å.

VASP's OSZICAR for MnF3 at 2 GPa, and the stress from its OUTCAR, to which the script adds a correction for the finite basis (the Pulay stress):
       N       E                     dE             d eps       ncg     rms          rms(c)
DAV:   1     0.137199466340E+04    0.13720E+04   -0.44316E+04 28901   0.258E+03
DAV:   2     0.829415844068E+02   -0.12891E+04   -0.12087E+04 28399   0.123E+03
DAV:   3    -0.101803643055E+03   -0.18475E+03   -0.17236E+03 35488   0.456E+02
DAV:   4    -0.112096446156E+03   -0.10293E+02   -0.99394E+01 35671   0.122E+02
DAV:   5    -0.112483704160E+03   -0.38726E+00   -0.37643E+00 33496   0.196E+01
DAV:   6    -0.112512380095E+03   -0.28676E-01   -0.28397E-01 35240   0.544E+00    0.231E+01
DAV:   7    -0.746962131268E+02    0.37816E+02   -0.27535E+01 30400   0.116E+02    0.127E+01
DAV:   8    -0.718494184448E+02    0.28468E+01   -0.14060E+01 34352   0.844E+01    0.611E+00
DAV:   9    -0.719342520489E+02   -0.84834E-01   -0.64562E-01 33767   0.161E+01    0.425E+00
DAV:  10    -0.718279494412E+02    0.10630E+00   -0.70241E-01 29688   0.127E+01    0.181E+00
DAV:  11    -0.718644492498E+02   -0.36500E-01   -0.58137E-02 31832   0.607E+00    0.667E-01
DAV:  12    -0.718694541567E+02   -0.50049E-02   -0.11896E-02 32672   0.270E+00    0.274E-01
DAV:  13    -0.718711442133E+02   -0.16901E-02   -0.25885E-03 33456   0.138E+00    0.114E-01
DAV:  14    -0.718716586829E+02   -0.51447E-03   -0.57867E-04 33560   0.910E-01    0.823E-02
DAV:  15    -0.718717071529E+02   -0.48470E-04   -0.21612E-04 33280   0.321E-01    0.250E-02
DAV:  16    -0.718717153196E+02   -0.81667E-05   -0.23825E-05 30064   0.934E-02    0.133E-02
DAV:  17    -0.718717061516E+02    0.91680E-05   -0.42607E-06 15488   0.649E-02    0.796E-03
DAV:  18    -0.718717162888E+02   -0.10137E-04   -0.18655E-06 13760   0.439E-02    0.448E-03
DAV:  19    -0.718717176028E+02   -0.13140E-05   -0.38735E-06 15048   0.325E-02
   1 F= -.71871718E+02 E0= -.71871718E+02  d E =-.161908E-14  mag=     8.0000
  in kB       7.97580     8.04500     8.36530    -0.00000     0.00000    -0.06802
  external pressure =        8.13 kB  Pullay stress =        0.00 kB

MnF4 at 2 GPa, as DFT relaxed it:
Fdd2; a 8.691, b 9.027, c 5.412, α 90.0, β 90.0, γ 90.0
Mn 8a 0.250 0.250 0.842
F 16b 0.113 0.406 0.829
F 16b 0.862 0.339 0.553
Mn has 6 F at 1.70–1.93 Å.

VASP's OSZICAR for MnF4 at 2 GPa, and the stress from its OUTCAR, to which the script adds a correction for the finite basis (the Pulay stress):
       N       E                     dE             d eps       ncg     rms          rms(c)
DAV:   1     0.172596487933E+04    0.17260E+04   -0.52489E+04 20574   0.258E+03
DAV:   2     0.127027143199E+03   -0.15989E+04   -0.14956E+04 19314   0.125E+03
DAV:   3    -0.122073004143E+03   -0.24910E+03   -0.23003E+03 25012   0.480E+02
DAV:   4    -0.136608244697E+03   -0.14535E+02   -0.14215E+02 25336   0.138E+02
DAV:   5    -0.137074509191E+03   -0.46626E+00   -0.46066E+00 23128   0.207E+01
DAV:   6    -0.137106801185E+03   -0.32292E-01   -0.32131E-01 24928   0.598E+00    0.308E+01
DAV:   7    -0.843721445593E+02    0.52735E+02   -0.32836E+01 22280   0.136E+02    0.147E+01
DAV:   8    -0.820056205559E+02    0.23665E+01   -0.23652E+01 24000   0.143E+02    0.144E+01
DAV:   9    -0.810382680078E+02    0.96735E+00   -0.56097E+00 22512   0.133E+02    0.550E+00
DAV:  10    -0.806380874679E+02    0.40018E+00   -0.81378E-01 24840   0.209E+01    0.301E+00
DAV:  11    -0.807035705877E+02   -0.65483E-01   -0.44372E-01 23760   0.219E+01    0.265E+00
DAV:  12    -0.806654773127E+02    0.38093E-01   -0.14378E-01 23080   0.165E+01    0.645E-01
DAV:  13    -0.806637109870E+02    0.17663E-02   -0.28512E-02 24896   0.407E+00    0.239E-01
DAV:  14    -0.806655072836E+02   -0.17963E-02   -0.21983E-03 25032   0.134E+00    0.325E-01
DAV:  15    -0.806650622591E+02    0.44502E-03   -0.15110E-03 22968   0.993E-01    0.154E-01
DAV:  16    -0.806647489567E+02    0.31330E-03   -0.70521E-04 24272   0.122E+00    0.178E-02
DAV:  17    -0.806647642095E+02   -0.15253E-04   -0.87826E-05 23696   0.117E-01    0.222E-02
DAV:  18    -0.806647578283E+02    0.63812E-05   -0.38894E-06 10208   0.972E-02    0.102E-02
DAV:  19    -0.806647561546E+02    0.16736E-05   -0.32480E-06  9448   0.800E-02
   1 F= -.80664756E+02 E0= -.80664756E+02  d E =-.117610E-70  mag=     6.0000
  in kB       7.24275     9.00568     7.96798    -0.00000     0.00000     0.00000
  external pressure =        8.07 kB  Pullay stress =        0.00 kB

Zr3FeF15 at 2 GPa, as DFT relaxed it:
R-3c; a 11.782, b 11.782, c 10.996, α 90.0, β 90.0, γ 120.0
Zr 18e 0.233 0.900 0.583
Fe 6a 0.000 0.000 0.750
F 18e 0.962 0.628 0.583
F 36f 0.156 0.070 0.351
F 36f 0.395 0.151 0.285
Zr has 8 F at 2.06–2.14 Å; Fe has 6 F at 1.94 Å.

VASP's OSZICAR for Zr3FeF15 at 2 GPa, and the stress from its OUTCAR, to which the script adds a correction for the finite basis (the Pulay stress):
       N       E                     dE             d eps       ncg     rms          rms(c)
DAV:   1     0.648507565898E+04    0.64851E+04   -0.18040E+05  9288   0.256E+03
DAV:   2     0.765125208260E+03   -0.57200E+04   -0.52314E+04  7568   0.128E+03
DAV:   3    -0.452616970324E+03   -0.12177E+04   -0.11769E+04  9504   0.629E+02
DAV:   4    -0.583206472303E+03   -0.13059E+03   -0.12895E+03  9600   0.215E+02
DAV:   5    -0.595512357624E+03   -0.12306E+02   -0.12190E+02  9520   0.653E+01
DAV:   6    -0.597093788098E+03   -0.15814E+01   -0.15624E+01  9568   0.253E+01    0.387E+01
DAV:   7    -0.425734725849E+03    0.17136E+03   -0.45976E+01  9160   0.739E+01    0.272E+01
DAV:   8    -0.402870376165E+03    0.22864E+02   -0.10204E+02  9448   0.102E+02    0.145E+01
DAV:   9    -0.404613223574E+03   -0.17428E+01   -0.17891E+01  9328   0.393E+01    0.140E+01
DAV:  10    -0.404396420749E+03    0.21680E+00   -0.12305E+00  9352   0.677E+00    0.125E+01
DAV:  11    -0.404193270901E+03    0.20315E+00   -0.31679E+00  8504   0.203E+01    0.284E+00
DAV:  12    -0.404275537457E+03   -0.82267E-01   -0.29657E-01  9536   0.422E+00    0.121E+00
DAV:  13    -0.404280427235E+03   -0.48898E-02   -0.38040E-02  8992   0.291E+00    0.630E-01
DAV:  14    -0.404283456198E+03   -0.30290E-02   -0.50488E-03  9584   0.655E-01    0.377E-01
DAV:  15    -0.404284712216E+03   -0.12560E-02   -0.22823E-03  8488   0.952E-01    0.103E-01
DAV:  16    -0.404284918691E+03   -0.20648E-03   -0.32663E-04  7992   0.515E-01    0.696E-02
DAV:  17    -0.404284801942E+03    0.11675E-03   -0.15095E-04  6288   0.155E-01    0.321E-02
DAV:  18    -0.404284764502E+03    0.37439E-04   -0.81781E-05  5656   0.804E-02    0.153E-02
DAV:  19    -0.404284755978E+03    0.85247E-05   -0.17936E-05  4112   0.557E-02
   1 F= -.40428476E+03 E0= -.40428476E+03  d E =-.990035E-77  mag=     9.9999
  in kB      10.43357    10.43357    10.52717     0.00000     0.00000     0.00000
  external pressure =       10.46 kB  Pullay stress =        0.00 kB

TiF4 at 2 GPa, as DFT relaxed it:
P212121; a 4.780, b 5.378, c 8.853, α 90.0, β 90.0, γ 90.0
Ti 4a 0.190 0.596 0.628
F 4a 0.344 0.846 0.495
F 4a 0.303 0.362 0.508
F 4a 0.019 0.381 0.246
F 4a 0.516 0.615 0.256
Ti has 6 F at 1.73–2.04 Å.

VASP's OSZICAR for TiF4 at 2 GPa, and the stress from its OUTCAR, to which the script adds a correction for the finite basis (the Pulay stress):
       N       E                     dE             d eps       ncg     rms          rms(c)
DAV:   1    -0.181667866178E+03   -0.18167E+03   -0.50833E+00  7056   0.632E+01    0.113E+01
DAV:   2    -0.177884691640E+03    0.37832E+01   -0.62808E+00  7024   0.495E+01    0.360E+00
DAV:   3    -0.177795888258E+03    0.88803E-01   -0.74534E-01  7368   0.127E+01    0.129E+00
DAV:   4    -0.177795688189E+03    0.20007E-03   -0.46188E-01  7040   0.673E+00    0.105E+00
DAV:   5    -0.177774171982E+03    0.21516E-01   -0.15575E-01  6936   0.462E+00    0.402E-01
DAV:   6    -0.177774170796E+03    0.11859E-05   -0.79036E-03  7488   0.955E-01    0.332E-01
DAV:   7    -0.177771968834E+03    0.22020E-02   -0.79161E-03  6096   0.797E-01    0.274E-02
DAV:   8    -0.177772043942E+03   -0.75108E-04   -0.94331E-04  7520   0.310E-01    0.159E-02
DAV:   9    -0.177772054735E+03   -0.10793E-04   -0.11905E-05  3432   0.410E-02    0.867E-03
DAV:  10    -0.177772052830E+03    0.19055E-05   -0.54735E-06  2480   0.452E-02
   1 F= -.17777205E+03 E0= -.17777205E+03  d E =-.294849E-54
  in kB      12.86755    12.75001    13.01872     0.00000     0.00000     0.00000
  external pressure =       12.88 kB  Pullay stress =        0.00 kB
